# Searches of neighbouring compositions: BeCr2Pt2F12

DFT here is VASP in r²SCAN+rVV10. “The potential” is a learned interatomic potential.

BeCrF5, as DFT relaxed it:
C2/c; a 7.323, b 6.915, c 7.217, α 90.0, β 120.2, γ 90.0
Be 4e 0.500 0.857 0.250
Cr 4c 0.750 0.750 0.000
F 8f 0.336 0.987 0.065
F 8f 0.390 0.728 0.339
F 4e 0.500 0.665 0.750
Be has 4 F at 1.54–1.56 Å; Cr has 6 F at 1.90–1.91 Å.

The relaxation of BeCrF5 on the coarser k-mesh, printed by the script:
step   energy/eV  volume/Å³  force/(eV/Å)  pressure/GPa  cycles
   1  -115.66159    160.182        0.1587         0.834      19
   2  -115.67016    156.989        0.1583         1.338      12
   3  -115.68103    156.998        0.0207        -0.001      13
   4  -115.68122    157.974        0.0155        -0.128      21

VASP's OSZICAR for BeCrF5, on the final 5×5×4 k-mesh:
       N       E                     dE             d eps       ncg     rms          rms(c)
DAV:   1     0.255998850596E+04    0.25600E+04   -0.52236E+04 16364   0.204E+03
DAV:   2     0.335640794599E+03   -0.22243E+04   -0.21052E+04 20212   0.114E+03
DAV:   3    -0.126923567118E+03   -0.46256E+03   -0.43679E+03 27122   0.515E+02
DAV:   4    -0.167034275807E+03   -0.40111E+02   -0.39322E+02 28392   0.195E+02
DAV:   5    -0.168336242903E+03   -0.13020E+01   -0.12719E+01 27128   0.313E+01
DAV:   6    -0.168430760104E+03   -0.94517E-01   -0.93128E-01 28320   0.873E+00    0.272E+01
DAV:   7    -0.118488641658E+03    0.49942E+02   -0.28500E+01 23728   0.751E+01    0.166E+01
DAV:   8    -0.115240938233E+03    0.32477E+01   -0.18314E+01 27432   0.593E+01    0.111E+01
DAV:   9    -0.115478579297E+03   -0.23764E+00   -0.71220E-01 25424   0.870E+00    0.941E+00
DAV:  10    -0.115662941076E+03   -0.18436E+00   -0.10392E+00 25928   0.126E+01    0.198E+00
DAV:  11    -0.115671441653E+03   -0.85006E-02   -0.11704E-01 25064   0.573E+00    0.131E+00
DAV:  12    -0.115678273318E+03   -0.68317E-02   -0.26985E-02 27272   0.248E+00    0.490E-01
DAV:  13    -0.115680241538E+03   -0.19682E-02   -0.21900E-03 25096   0.707E-01    0.261E-01
DAV:  14    -0.115680784325E+03   -0.54279E-03   -0.22033E-03 26192   0.635E-01    0.603E-02
DAV:  15    -0.115680825894E+03   -0.41569E-04   -0.28571E-04 27096   0.196E-01    0.413E-02
DAV:  16    -0.115680846125E+03   -0.20231E-04   -0.23497E-05 16496   0.629E-02    0.195E-02
DAV:  17    -0.115680856606E+03   -0.10481E-04   -0.17522E-05 15008   0.464E-02    0.718E-03
DAV:  18    -0.115680861515E+03   -0.49090E-05   -0.46532E-06 11088   0.336E-02    0.464E-03
DAV:  19    -0.115680862975E+03   -0.14595E-05   -0.27615E-06  9976   0.385E-02
   1 F= -.11568086E+03 E0= -.11568086E+03  d E =-.750500E-11  mag=     6.0000

BeCr2F8, as DFT relaxed it:
Pmc21; a 9.777, b 4.958, c 5.139, α 90.0, β 90.0, γ 90.0
Be 2a 0.000 0.670 0.845
Cr 4c 0.315 0.250 0.275
F 4c 0.730 0.572 0.458
F 4c 0.360 0.929 0.090
F 4c 0.871 0.146 0.311
F 2b 0.500 0.372 0.239
F 2a 0.000 0.454 0.624
Be has 4 F at 1.56 Å; Cr has 6 F at 1.90–1.91 Å.

The relaxation of BeCr2F8 on the coarser k-mesh, printed by the script:
step   energy/eV  volume/Å³  force/(eV/Å)  pressure/GPa  cycles
   1  -190.41315    257.006        0.1576         0.982      19
   2  -190.45266    251.895        0.1522         1.253      13
   3  -190.47405    246.019        0.0706         -0.11      14
   4  -190.47897     249.11        0.0267        -0.138      13

VASP's OSZICAR for BeCr2F8, on the final 5×5×3 k-mesh:
       N       E                     dE             d eps       ncg     rms          rms(c)
DAV:   1     0.504248606403E+04    0.50425E+04   -0.82885E+04  9000   0.223E+03
DAV:   2     0.879698066548E+03   -0.41628E+04   -0.39743E+04 10924   0.120E+03
DAV:   3    -0.107148702702E+03   -0.98685E+03   -0.90791E+03 15196   0.645E+02
DAV:   4    -0.264988787086E+03   -0.15784E+03   -0.15125E+03 16216   0.324E+02
DAV:   5    -0.279594559841E+03   -0.14606E+02   -0.14222E+02 16064   0.912E+01
DAV:   6    -0.281210251491E+03   -0.16157E+01   -0.15763E+01 16176   0.371E+01    0.370E+01
DAV:   7    -0.195375901768E+03    0.85834E+02   -0.49830E+01 14136   0.848E+01    0.224E+01
DAV:   8    -0.189614394645E+03    0.57615E+01   -0.37517E+01 15560   0.667E+01    0.150E+01
DAV:   9    -0.190152307446E+03   -0.53791E+00   -0.23527E+00 15544   0.160E+01    0.133E+01
DAV:  10    -0.190520145712E+03   -0.36784E+00   -0.31481E+00 15320   0.196E+01    0.390E+00
DAV:  11    -0.190463320860E+03    0.56825E-01   -0.66721E-01 15888   0.152E+01    0.226E+00
DAV:  12    -0.190474585981E+03   -0.11265E-01   -0.17496E-01 15384   0.452E+00    0.857E-01
DAV:  13    -0.190478123924E+03   -0.35379E-02   -0.16272E-02 15888   0.207E+00    0.337E-01
DAV:  14    -0.190479419146E+03   -0.12952E-02   -0.41707E-03 16144   0.856E-01    0.160E-01
DAV:  15    -0.190479613680E+03   -0.19453E-03   -0.59100E-04 15688   0.349E-01    0.659E-02
DAV:  16    -0.190479691878E+03   -0.78197E-04   -0.45692E-04 15320   0.271E-01    0.239E-02
DAV:  17    -0.190479695456E+03   -0.35779E-05   -0.35227E-05 10056   0.779E-02
   1 F= -.19047970E+03 E0= -.19047970E+03  d E =-.653461E-11  mag=    12.0000

CrPtF7, as DFT relaxed it:
P-1; a 5.283, b 5.539, c 8.726, α 72.1, β 73.8, γ 74.1
Cr 2i 0.568 0.281 0.139
Pt 2i 0.137 0.828 0.262
F 2i 0.712 0.566 0.981
F 2i 0.400 0.011 0.287
F 2i 0.872 0.157 0.243
F 2i 0.018 0.750 0.492
F 2i 0.886 0.661 0.242
F 2i 0.404 0.500 0.290
F 2i 0.263 0.927 0.014
Cr has 6 F at 1.90–1.93 Å; Pt has 6 F at 1.88–2.03 Å.

The relaxation of CrPtF7 on the coarser k-mesh, printed by the script:
step   energy/eV  volume/Å³  force/(eV/Å)  pressure/GPa  cycles
   1  -213.28763    232.544        0.4194         1.663      24
   2  -213.29394    227.918        0.4367          2.29      12
   3  -213.33472    228.463        0.0541         0.061      14
   4  -213.33518    228.308        0.0172        -0.016      13

VASP's OSZICAR for CrPtF7, on the final 5×5×3 k-mesh:
       N       E                     dE             d eps       ncg     rms          rms(c)
DAV:   1     0.443431313353E+04    0.44343E+04   -0.85509E+04 17744   0.215E+03
DAV:   2     0.542385445143E+03   -0.38919E+04   -0.37018E+04 22776   0.122E+03
DAV:   3    -0.232215521673E+03   -0.77460E+03   -0.72671E+03 30192   0.580E+02
DAV:   4    -0.310213311846E+03   -0.77998E+02   -0.74415E+02 31568   0.213E+02
DAV:   5    -0.314581514260E+03   -0.43682E+01   -0.40903E+01 30712   0.426E+01
DAV:   6    -0.315021930737E+03   -0.44042E+00   -0.42270E+00 31272   0.114E+01    0.869E+01
DAV:   7    -0.218847130373E+03    0.96175E+02   -0.46016E+01 27872   0.689E+01    0.576E+01
DAV:   8    -0.213149581707E+03    0.56975E+01   -0.42161E+01 29952   0.633E+01    0.423E+01
DAV:   9    -0.213905908994E+03   -0.75633E+00   -0.41894E+00 27816   0.149E+01    0.447E+01
DAV:  10    -0.213799457865E+03    0.10645E+00   -0.21244E-01 30232   0.477E+00    0.514E+01
DAV:  11    -0.213355606202E+03    0.44385E+00   -0.37877E+00 27240   0.254E+01    0.692E+00
DAV:  12    -0.213339000346E+03    0.16606E-01   -0.36067E-01 29576   0.642E+00    0.425E+00
DAV:  13    -0.213331476114E+03    0.75242E-02   -0.62978E-02 30184   0.249E+00    0.225E+00
DAV:  14    -0.213334430677E+03   -0.29546E-02   -0.29373E-02 28080   0.168E+00    0.127E+00
DAV:  15    -0.213334505785E+03   -0.75108E-04   -0.52418E-03 27544   0.102E+00    0.972E-01
DAV:  16    -0.213335582166E+03   -0.10764E-02   -0.15086E-03 28096   0.329E-01    0.269E-01
DAV:  17    -0.213335617386E+03   -0.35220E-04   -0.16708E-04 29856   0.177E-01    0.162E-01
DAV:  18    -0.213335633794E+03   -0.16407E-04   -0.17078E-04 28040   0.109E-01    0.108E-01
DAV:  19    -0.213335654813E+03   -0.21019E-04   -0.61977E-06 12256   0.490E-02    0.950E-02
DAV:  20    -0.213335671149E+03   -0.16336E-04   -0.12234E-05 12768   0.413E-02    0.327E-02
DAV:  21    -0.213335678620E+03   -0.74710E-05   -0.58377E-06 11408   0.480E-02    0.136E-02
DAV:  22    -0.213335680279E+03   -0.16586E-05   -0.38944E-06 10576   0.343E-02
   1 F= -.21333568E+03 E0= -.21333568E+03  d E =-.127791E-23  mag=     6.0001

Cr2PtF8, as DFT relaxed it:
C2/c; a 16.509, b 4.814, c 7.079, α 90.0, β 108.5, γ 90.0
Cr 8f 0.167 0.499 0.168
Pt 4a 0.000 0.000 0.000
F 8f 0.225 0.823 0.299
F 8f 0.113 0.826 0.534
F 8f 0.335 0.149 0.583
F 8f 0.059 0.662 0.138
Cr has 6 F at 1.91 Å; Pt has 4 F at 1.98–1.99 Å.

The relaxation of Cr2PtF8 on the coarser k-mesh, printed by the script:
step   energy/eV  volume/Å³  force/(eV/Å)  pressure/GPa  cycles
   1  -269.37698    273.058        0.1526          0.76      22
   2  -269.40772    267.629        0.1339          1.48      11
   3  -269.43117    266.789        0.0131        -0.017      14

VASP's OSZICAR for Cr2PtF8, on the final 5×4×3 k-mesh:
       N       E                     dE             d eps       ncg     rms          rms(c)
DAV:   1     0.614055431469E+04    0.61406E+04   -0.10180E+05 18264   0.233E+03
DAV:   2     0.955920389763E+03   -0.51846E+04   -0.49566E+04 22042   0.123E+03
DAV:   3    -0.181682202835E+03   -0.11376E+04   -0.10562E+04 30172   0.678E+02
DAV:   4    -0.359563599475E+03   -0.17788E+03   -0.16291E+03 31952   0.323E+02
DAV:   5    -0.383133093400E+03   -0.23569E+02   -0.22023E+02 32024   0.101E+02
DAV:   6    -0.386986523660E+03   -0.38534E+01   -0.35994E+01 31944   0.431E+01    0.982E+01
DAV:   7    -0.273881523559E+03    0.11311E+03   -0.65379E+01 28664   0.843E+01    0.619E+01
DAV:   8    -0.268673922256E+03    0.52076E+01   -0.48266E+01 30744   0.698E+01    0.360E+01
DAV:   9    -0.269685048446E+03   -0.10111E+01   -0.48803E+00 31720   0.174E+01    0.332E+01
DAV:  10    -0.269738105072E+03   -0.53057E-01   -0.14529E+00 29960   0.121E+01    0.113E+01
DAV:  11    -0.269414562548E+03    0.32354E+00   -0.13865E+00 30968   0.216E+01    0.695E+00
DAV:  12    -0.269438583765E+03   -0.24021E-01   -0.25852E-01 31888   0.305E+00    0.298E+00
DAV:  13    -0.269441657144E+03   -0.30734E-02   -0.25506E-02 30368   0.227E+00    0.203E+00
DAV:  14    -0.269439724309E+03    0.19328E-02   -0.92904E-03 31704   0.813E-01    0.112E+00
DAV:  15    -0.269436728598E+03    0.29957E-02   -0.60601E-03 30304   0.150E+00    0.526E-01
DAV:  16    -0.269436678285E+03    0.50313E-04   -0.11092E-03 30368   0.300E-01    0.315E-01
DAV:  17    -0.269436654118E+03    0.24167E-04   -0.21232E-04 28520   0.213E-01    0.216E-01
DAV:  18    -0.269436686962E+03   -0.32844E-04   -0.42289E-05 17640   0.824E-02    0.115E-01
DAV:  19    -0.269436698534E+03   -0.11573E-04   -0.49758E-05 17400   0.106E-01    0.570E-02
DAV:  20    -0.269436698870E+03   -0.33594E-06   -0.34346E-05 17112   0.593E-02
   1 F= -.26943670E+03 E0= -.26943670E+03  d E =-.121357E-25  mag=    12.0001

BeF2, as DFT relaxed it:
P3121; a 4.625, b 4.625, c 5.103, α 90.0, β 90.0, γ 120.0
Be 3a 0.458 0.000 0.333
F 6c 0.409 0.286 0.228
Be has 4 F at 1.54–1.55 Å.

The relaxation of BeF2 on the coarser k-mesh, printed by the script:
step  energy/eV  volume/Å³  force/(eV/Å)  pressure/GPa  cycles
   1   -61.4806     98.811        0.0491        -0.389       7
   2  -61.49306     96.847        0.0432        -0.147       9
   3  -61.49302     92.295        0.0742        -0.159      11
   4  -61.49995      94.54        0.0062        -0.032      17

VASP's OSZICAR for BeF2, on the final 6×6×5 k-mesh:
       N       E                     dE             d eps       ncg     rms          rms(c)
DAV:   1    -0.615183457587E+02   -0.61518E+02   -0.98513E-01  2880   0.972E+00    0.852E-01
DAV:   2    -0.615028941962E+02    0.15452E-01   -0.49252E-02  4256   0.221E+00    0.396E-01
DAV:   3    -0.615003196820E+02    0.25745E-02   -0.63431E-03  3920   0.576E-01    0.204E-01
DAV:   4    -0.615001477589E+02    0.17192E-03   -0.15035E-03  4304   0.512E-01    0.573E-02
DAV:   5    -0.615000910010E+02    0.56758E-04   -0.20602E-04  4000   0.164E-01    0.136E-02
DAV:   6    -0.615000991180E+02   -0.81170E-05   -0.10938E-05  3440   0.280E-02    0.528E-03
DAV:   7    -0.615000988145E+02    0.30347E-06   -0.12371E-06  2368   0.142E-02
   1 F= -.61500099E+02 E0= -.61500099E+02  d E =-.765701E-25

The lowest states of the two searches for PtF2, in the potential:
group  atoms  Å³/atom  meV/atom
C2/m      12    13.38       0.0
P2/m      12    13.63      13.4
C2/m      12    20.27      23.7
P-1       24    13.33      33.5
P-1       12    13.33      33.5
C2/m      12    13.43      33.7
C2/m      12    13.42      33.7
P-1       24    13.40      33.8
P21/c      6    14.25      46.9
Pbcm      12    14.96      47.6
Cmce       6    14.80      49.7
Pbca      24    14.60      49.8

The lowest of them:
C2/m; a 5.726, b 9.771, c 5.948, α 90.0, β 105.2, γ 90.0
Pt 8j 0.792 0.162 0.366
F 8j 0.596 0.191 0.806
F 4i 0.155 0.000 0.848
F 4i 0.711 0.000 0.532
Pt has 4 F at 1.96–2.21 Å; Pt–Pt contacts of 2.48–2.49 Å.

The lowest states of the two searches for PtF3, in the potential:
group  atoms  Å³/atom  meV/atom
P21/c     16    12.52       0.0
P-1       16    12.59       1.5
C2/c      16    13.44       2.0
Ama2      16    14.83       3.5
P-1       24    14.18       6.6
P-1       24    14.18       6.6
C2         8    13.31       6.8
C2         8    13.31       6.8
P-1       16    14.96       6.9
P-1       16    14.91       6.9
P21/c     16    13.09       7.7
P-1       16    13.34       7.9

The lowest of them:
P21/c; a 4.939, b 4.309, c 9.480, α 90.0, β 96.7, γ 90.0
Pt 4e 0.951 0.797 0.091
F 4e 0.834 0.536 0.265
F 4e 0.654 0.043 0.128
F 4e 0.246 0.487 0.051
Pt has 5 F at 1.87–2.13 Å; Pt–Pt contacts of 2.54 Å.

The lowest states of the two searches for Cr2Pt3F12, in the potential:
group  atoms  Å³/atom  meV/atom
C2/m      17    14.18       0.0
C2/m      17    14.18       0.0
P-1       17    13.54       0.7
P-1       17    13.53       0.7
C2/m      17    14.40       4.5
P-1       17    14.40       4.5
P-1       34    15.71       5.0
P-1       34    15.71       5.3
P1        34    15.84       7.9
P21/m     34    14.92       8.1
P-1       17    15.74       8.8
C2/m      17    17.06      10.7

The lowest of them:
C2/m; a 11.421, b 7.149, c 7.018, α 90.0, β 122.7, γ 90.0
Cr 4f 0.750 0.750 0.500
Pt 4e 0.250 0.750 0.000
Pt 2a 0.000 0.000 0.000
F 4i 0.157 0.500 0.920
F 8j 0.072 0.197 0.236
F 8j 0.173 0.803 0.677
F 4i 0.192 0.500 0.482
Cr has 6 F at 1.88–1.91 Å; Pt has 4 F at 1.98–2.00 Å.

The lowest states of the two searches for Be2Cr2PtF12, in the potential:
group  atoms  Å³/atom  meV/atom
P1        17    12.94       0.0
P1        17    12.94       0.0
P1        17    12.87       0.2
P1        17    12.86       0.2
P-1       17    13.39       0.3
P-1       17    13.39       0.3
C2/c      34    13.45       1.4
P-1       51    13.42       1.6
P-1       34    13.41       2.1
P-1       17    14.01       3.6
P-1       17    12.25       3.8
P1        17    13.67       4.0

The lowest of them:
P1; a 5.075, b 5.105, c 8.841, α 80.5, β 77.0, γ 89.2
Be 0.928 0.027 0.904
Be 0.422 0.359 0.904
Cr 0.012 0.043 0.534
Cr 0.512 0.543 0.535
Pt 0.956 0.501 0.184
F 0.182 0.348 0.570
F 0.062 0.182 0.316
F 0.704 0.238 0.908
F 0.679 0.214 0.583
F 0.838 0.812 0.051
F 0.588 0.500 0.321
F 0.445 0.569 0.752
F 0.206 0.147 0.907
F 0.345 0.870 0.486
F 0.324 0.506 0.046
F 0.961 0.903 0.752
F 0.841 0.738 0.499
Be has 4 F at 1.54–1.56 Å; Cr has 6 F at 1.89–1.90 Å; Pt has 4 F at 1.98–1.99 Å.

The lowest states of the two searches for CrPtF5, in the potential:
group  atoms  Å³/atom  meV/atom
C2/c      28    12.94       0.0
P2/c      14    12.94       2.1
P2/c      14    12.94       2.1
C2/c      28    12.98       2.2
P-1       14    12.98       3.6
P-1       14    12.99       3.6
P-1       28    13.14       5.5
P-1       28    13.10       6.0
P-1       28    13.07       8.3
P21/m     14    14.19       8.3
P-1       28    13.24       8.7
P-1       28    13.17       8.9

The lowest of them:
C2/c; a 10.769, b 9.507, c 7.117, α 90.0, β 95.9, γ 90.0
Cr 4c 0.250 0.750 0.500
Cr 4a 0.000 0.000 0.500
Pt 4d 0.250 0.750 0.000
Pt 4b 0.000 0.500 0.500
F 8f 0.101 0.345 0.907
F 4e 0.000 0.068 0.750
F 8f 0.916 0.165 0.067
F 4e 0.000 0.592 0.750
F 8f 0.755 0.669 0.757
F 8f 0.344 0.591 0.433
Cr has 6 F at 1.89–1.91 Å; Pt has 4 F at 1.98 Å.

The lowest states of the two searches for Cr2PtF8, in the potential:
group  atoms  Å³/atom  meV/atom
C2/c      22    12.41       0.0
C2/c      22    12.44       0.6
P-1       11    13.46       6.8
P-1       11    13.47       6.8
P21/c     22    13.41       7.4
P21/c     22    13.40       7.4
P-1       22    13.91      10.8
C2/m      11    14.08      10.9
C2/m      11    14.09      10.9
C2/m      44    13.05      11.7
C2/m      44    13.05      12.5
C2/m      11    14.14      13.0

The lowest of them:
C2/c; a 16.606, b 4.873, c 7.138, α 90.0, β 109.0, γ 90.0
Cr 8f 0.167 0.500 0.668
Pt 4a 0.000 0.000 0.500
F 8f 0.227 0.819 0.794
F 8f 0.111 0.821 0.040
F 8f 0.334 0.136 0.083
F 8f 0.060 0.668 0.635
Cr has 6 F at 1.90 Å; Pt has 4 F at 1.97–1.98 Å.

The lowest states of the two searches for BePtF4, in the potential:
group    atoms  Å³/atom  meV/atom
P21/c       24    13.04       0.0
P21/c       24    13.04       0.0
P21/c       24    12.71       0.3
P21         24    13.31       6.1
C2/c        12    12.69       8.0
P1          12    13.91       8.7
P21         12    13.31       8.7
P21         12    13.31       8.7
P21         24    13.38       9.9
P4/n        12    12.79      10.4
P21         12    13.39      10.6
I212121     12    13.59      11.0

The lowest of them:
P21/c; a 9.180, b 4.666, c 7.717, α 90.0, β 108.8, γ 90.0
Be 4e 0.097 0.941 0.806
Pt 4e 0.350 0.893 0.184
F 4e 0.035 0.635 0.806
F 4e 0.230 0.561 0.224
F 4e 0.161 0.054 0.005
F 4e 0.465 0.228 0.132
Be has 4 F at 1.53–1.55 Å; Pt has 4 F at 1.98–1.99 Å.

The lowest states of the two searches for BeCrF5, in the potential:
group  atoms  Å³/atom  meV/atom
C2/c      14    11.44       0.0
C2/c      14    11.44       0.0
P-3c1     28    12.54       1.8
Pnma      28    11.59       2.6
P-1       28    11.57       2.6
P-1       14    11.90       3.3
P-1       14    11.90       3.3
P-1       14    12.12       4.4
P-1       14    12.12       4.4
Cc        14    11.72       5.3
Cc        14    11.72       5.3
P-1       28    11.72       5.3

The lowest of them:
C2/c; a 7.303, b 7.018, c 7.226, α 90.0, β 120.1, γ 90.0
Be 4e 0.500 0.863 0.250
Cr 4c 0.750 0.750 0.000
F 8f 0.334 0.991 0.069
F 8f 0.393 0.736 0.341
F 4e 0.500 0.669 0.750
Be has 4 F at 1.54–1.55 Å; Cr has 6 F at 1.90 Å.

The lowest states of the two searches for BeCr2F8, in the potential:
group  atoms  Å³/atom  meV/atom
Pmc21     22    11.68       0.0
Pc        22    11.68       0.7
I41/a     22    12.04       1.2
I41/a     22    12.04       1.2
P21/c     44    12.18       5.4
P-1       22    12.40       6.7
P21/c     44    12.24       7.3
P21       44    12.78      12.6
P21/c     44    13.03      12.7
C2        22    12.02      13.6
P-1       22    12.73      13.7
P21       44    12.97      14.4

The lowest of them:
Pmc21; a 9.864, b 5.071, c 5.138, α 90.0, β 90.0, γ 90.0
Be 2a 0.000 0.664 0.837
Cr 4c 0.315 0.250 0.277
F 4c 0.723 0.564 0.465
F 4c 0.352 0.937 0.088
F 4c 0.872 0.161 0.304
F 2b 0.500 0.350 0.251
F 2a 0.000 0.454 0.617
Be has 4 F at 1.55–1.56 Å; Cr has 6 F at 1.89–1.90 Å.

The lowest states of the two searches for BeCrPtF7, in the potential:
group  atoms  Å³/atom  meV/atom
P21       20    13.39       0.0
P21       20    12.36       3.6
P-1       20    12.52       4.1
P-1       20    12.51       4.1
P-1       20    13.84       4.9
P1        10    13.12       4.9
P1        10    13.11       4.9
P21       20    13.22       5.9
P-1       20    12.09       6.1
P21       20    12.08       6.4
P1        20    13.63       6.6
P-1       20    15.03       8.8

The lowest of them:
P21; a 6.555, b 4.684, c 9.025, α 90.0, β 104.8, γ 90.0
Be 2a 0.129 0.765 0.037
Cr 2a 0.329 0.999 0.380
Pt 2a 0.785 0.223 0.286
F 2a 0.930 0.577 0.008
F 2a 0.272 0.652 0.938
F 2a 0.835 0.291 0.510
F 2a 0.761 0.252 0.790
F 2a 0.093 0.244 0.305
F 2a 0.567 0.753 0.452
F 2a 0.477 0.213 0.262
Be has 4 F at 1.54–1.55 Å; Cr has 6 F at 1.89–1.92 Å; Pt has 4 F at 1.98–1.99 Å.

The lowest states of the two searches for BeCr2PtF10, in the potential:
group  atoms  Å³/atom  meV/atom
P-1       28    11.69       0.0
Cc        28    11.75       0.3
P1        28    11.66       0.4
P1        28    11.66       0.4
P-1       28    11.68       0.4
P-1       28    11.68       0.4
C2        28    11.66       0.6
C2        28    11.66       0.6
P1        28    11.67       0.6
P1        28    11.67       0.6
P-1       28    11.67       1.1
P1        14    11.66       1.1

The lowest of them:
P-1; a 3.813, b 4.808, c 19.368, α 89.3, β 88.6, γ 67.2
Be 2i 0.988 0.501 0.612
Cr 2i 0.980 0.996 0.724
Cr 1a 0.000 0.000 0.000
Cr 1f 0.500 0.000 0.500
Pt 2i 0.011 0.500 0.138
F 2i 0.480 0.996 0.725
F 1d 0.500 0.000 0.000
F 2i 0.874 0.206 0.086
F 2i 0.087 0.759 0.643
F 2i 0.853 0.208 0.809
F 2i 0.829 0.358 0.671
F 2i 0.180 0.630 0.050
F 2i 0.159 0.630 0.775
F 1b 0.000 0.000 0.500
F 2i 0.345 0.246 0.580
F 2i 0.693 0.644 0.555
Be has 4 F at 1.55 Å; Cr has 6 F at 1.90–1.91 Å; Pt has 4 F at 1.98 Å.

The lowest states of the two searches for CrPtF7, in the potential:
group  atoms  Å³/atom  meV/atom
P-1       18    12.92       0.0
P-1       18    13.42       0.7
P-1       18    13.42       0.7
P-1       18    13.18       1.2
P-1       18    13.18       1.2
P1        18    13.38       1.2
P-1       18    13.11       1.3
P1        18    13.44       1.5
P1        18    13.34       1.7
P-1       18    12.98       2.0
P-1       18    12.98       2.0
C2/m      18    13.61       2.3

The lowest of them:
P-1; a 5.306, b 5.557, c 8.833, α 72.4, β 73.4, γ 73.8
Cr 2i 0.566 0.283 0.137
Pt 2i 0.133 0.831 0.260
F 2i 0.710 0.563 0.982
F 2i 0.392 0.017 0.279
F 2i 0.866 0.154 0.242
F 2i 0.011 0.756 0.485
F 2i 0.887 0.662 0.242
F 2i 0.399 0.507 0.284
F 2i 0.262 0.923 0.016
Cr has 6 F at 1.89–1.93 Å; Pt has 6 F at 1.86–2.02 Å.
